# Phonons of F3-1 in DFT: Hf8GaMo4

Calculated with VASP (r²SCAN+rVV10) and phonopy.

## The displacements

| Run | Atom | Displacement (Å) | Energy above the undisplaced cell (meV) | Restoring force over displacement (eV/Å²) | Electronic steps |
| --- | --- | --- | --- | --- | --- |
| 1 | Ga 1 | 0.0200 −0.0000 −0.0000 | 2.39 | 10.949 | 24 |
| 2 | Ga 1 | −0.0000 0.0200 0.0000 | 1.79 | 8.519 | 43 |
| 3 | Ga 1 | −0.0000 −0.0046 0.0195 | 2.92 | 14.279 | 28 |
| 4 | Ga 2 | 0.0200 −0.0000 −0.0000 | 2.32 | 10.894 | 25 |
| 5 | Ga 2 | −0.0000 0.0200 0.0000 | 1.66 | 8.532 | 41 |
| 6 | Ga 2 | −0.0000 −0.0046 0.0195 | 2.88 | 14.498 | 24 |
| 7 | Ga 3 | 0.0200 −0.0000 −0.0000 | 2.36 | 10.945 | 28 |
| 8 | Ga 3 | −0.0000 0.0200 0.0000 | 1.78 | 8.549 | 74 |
| 9 | Ga 3 | −0.0000 −0.0046 0.0195 | 3.06 | 14.302 | 28 |
| 10 | Ga 4 | 0.0200 −0.0000 −0.0000 | 2.45 | 10.948 | 48 |
| 11 | Ga 4 | −0.0000 0.0200 0.0000 | 1.70 | 8.535 | 78 |
| 12 | Ga 4 | −0.0000 −0.0046 0.0195 | 2.86 | 14.410 | 24 |
| 13 | Mo 5 | 0.0200 −0.0000 −0.0000 | 2.48 | 12.060 | 29 |
| 14 | Mo 5 | −0.0000 0.0200 0.0000 | 2.34 | 11.831 | 42 |
| 15 | Mo 5 | −0.0000 −0.0046 0.0195 | 2.76 | 12.068 | 26 |
| 16 | Mo 6 | 0.0200 −0.0000 −0.0000 | 2.27 | 11.685 | 24 |
| 17 | Mo 6 | −0.0000 0.0200 0.0000 | 2.55 | 12.107 | 25 |
| 18 | Mo 6 | −0.0000 −0.0046 0.0195 | 2.32 | 11.840 | 24 |
| 19 | Mo 7 | 0.0200 −0.0000 −0.0000 | 2.50 | 12.019 | 46 |
| 20 | Mo 7 | −0.0000 0.0200 0.0000 | 2.46 | 11.810 | 25 |
| 21 | Mo 7 | −0.0000 −0.0046 0.0195 | 2.07 | 12.095 | 55 |
| 22 | Mo 8 | 0.0200 −0.0000 −0.0000 | 2.30 | 9.533 | 33 |
| 23 | Mo 8 | −0.0000 0.0200 0.0000 | 0.78 | 5.177 | 5 |
| 24 | Mo 8 | −0.0000 −0.0046 0.0195 | 2.07 | 11.428 | 24 |
| 25 | Mo 9 | 0.0200 −0.0000 −0.0000 | 2.44 | 12.011 | 36 |
| 26 | Mo 9 | −0.0000 0.0200 0.0000 | 2.33 | 11.819 | 24 |
| 27 | Mo 9 | −0.0000 −0.0046 0.0195 | 2.82 | 12.045 | 24 |
| 28 | Mo 10 | 0.0200 −0.0000 −0.0000 | 2.27 | 11.734 | 27 |
| 29 | Mo 10 | −0.0000 0.0200 0.0000 | 2.37 | 12.093 | 32 |
| 30 | Mo 10 | −0.0000 −0.0046 0.0195 | 2.49 | 11.792 | 67 |
| 31 | Mo 11 | 0.0200 −0.0000 −0.0000 | 2.51 | 12.107 | 23 |
| 32 | Mo 11 | −0.0000 0.0200 0.0000 | 2.47 | 11.789 | 24 |
| 33 | Mo 11 | −0.0000 −0.0046 0.0195 | 2.02 | 12.071 | 35 |
| 34 | Mo 12 | 0.0200 −0.0000 −0.0000 | 2.44 | 9.568 | 32 |
| 35 | Mo 12 | −0.0000 0.0200 0.0000 | 0.88 | 5.172 | 24 |
| 36 | Mo 12 | −0.0000 −0.0046 0.0195 | 2.05 | 11.334 | 24 |
| 37 | Mo 13 | 0.0200 −0.0000 −0.0000 | 2.52 | 11.910 | 43 |
| 38 | Mo 13 | −0.0000 0.0200 0.0000 | 2.36 | 11.792 | 24 |
| 39 | Mo 13 | −0.0000 −0.0046 0.0195 | 2.78 | 12.045 | 53 |
| 40 | Mo 14 | 0.0200 −0.0000 −0.0000 | 2.27 | 11.765 | 34 |
| 41 | Mo 14 | −0.0000 0.0200 0.0000 | 2.46 | 12.157 | 26 |
| 42 | Mo 14 | −0.0000 −0.0046 0.0195 | 2.34 | 11.755 | 50 |
| 43 | Mo 15 | 0.0200 −0.0000 −0.0000 | 2.50 | 11.982 | 35 |
| 44 | Mo 15 | −0.0000 0.0200 0.0000 | 2.42 | 11.820 | 24 |
| 45 | Mo 15 | −0.0000 −0.0046 0.0195 | 2.07 | 12.124 | 5 |
| 46 | Mo 16 | 0.0200 −0.0000 −0.0000 | 2.43 | 9.559 | 84 |
| 47 | Mo 16 | −0.0000 0.0200 0.0000 | 0.65 | 5.217 | 34 |
| 48 | Mo 16 | −0.0000 −0.0046 0.0195 | 2.29 | 11.296 | 28 |
| 49 | Mo 17 | 0.0200 −0.0000 −0.0000 | 2.48 | 12.005 | 28 |
| 50 | Mo 17 | −0.0000 0.0200 0.0000 | 2.51 | 11.812 | 27 |
| 51 | Mo 17 | −0.0000 −0.0046 0.0195 | 2.77 | 12.108 | 39 |
| 52 | Mo 18 | 0.0200 −0.0000 −0.0000 | 2.28 | 11.730 | 27 |
| 53 | Mo 18 | −0.0000 0.0200 0.0000 | 2.43 | 12.157 | 41 |
| 54 | Mo 18 | −0.0000 −0.0046 0.0195 | 2.49 | 11.802 | 27 |
| 55 | Mo 19 | 0.0200 −0.0000 −0.0000 | 2.50 | 12.063 | 55 |
| 56 | Mo 19 | −0.0000 0.0200 0.0000 | 2.61 | 11.818 | 28 |
| 57 | Mo 19 | −0.0000 −0.0046 0.0195 | 2.05 | 12.062 | 49 |
| 58 | Mo 20 | 0.0200 −0.0000 −0.0000 | 2.46 | 9.567 | 40 |
| 59 | Mo 20 | −0.0000 0.0200 0.0000 | 1.04 | 5.267 | 37 |
| 60 | Mo 20 | −0.0000 −0.0046 0.0195 | 1.82 | 11.382 | 24 |
| 61 | Hf 21 | 0.0200 −0.0000 −0.0000 | 1.28 | 8.134 | 40 |
| 62 | Hf 21 | −0.0000 0.0200 0.0000 | 0.83 | 7.439 | 31 |
| 63 | Hf 21 | −0.0000 −0.0046 0.0195 | 1.49 | 8.122 | 5 |
| 64 | Hf 22 | 0.0200 −0.0000 −0.0000 | 1.44 | 8.482 | 24 |
| 65 | Hf 22 | −0.0000 0.0200 0.0000 | 1.08 | 9.590 | 58 |
| 66 | Hf 22 | −0.0000 −0.0046 0.0195 | 1.58 | 8.524 | 27 |
| 67 | Hf 23 | 0.0200 −0.0000 −0.0000 | 1.53 | 8.174 | 24 |
| 68 | Hf 23 | −0.0000 0.0200 0.0000 | 2.02 | 7.474 | 24 |
| 69 | Hf 23 | −0.0000 −0.0046 0.0195 | 1.91 | 8.220 | 24 |
| 70 | Hf 24 | 0.0200 −0.0000 −0.0000 | 1.41 | 6.986 | 51 |
| 71 | Hf 24 | −0.0000 0.0200 0.0000 | 4.12 | 13.834 | 42 |
| 72 | Hf 24 | −0.0000 −0.0046 0.0195 | 1.10 | 7.058 | 39 |
| 73 | Hf 25 | 0.0200 −0.0000 −0.0000 | 2.43 | 9.480 | 26 |
| 74 | Hf 25 | −0.0000 0.0200 0.0000 | 2.86 | 8.315 | 26 |
| 75 | Hf 25 | −0.0000 −0.0046 0.0195 | 0.79 | 7.831 | 27 |
| 76 | Hf 26 | 0.0200 −0.0000 −0.0000 | 1.37 | 7.017 | 29 |
| 77 | Hf 26 | −0.0000 0.0200 0.0000 | 1.52 | 13.860 | 24 |
| 78 | Hf 26 | −0.0000 −0.0046 0.0195 | 1.75 | 6.946 | 27 |
| 79 | Hf 27 | 0.0200 −0.0000 −0.0000 | 1.37 | 8.606 | 24 |
| 80 | Hf 27 | −0.0000 0.0200 0.0000 | 2.62 | 9.537 | 41 |
| 81 | Hf 27 | −0.0000 −0.0046 0.0195 | 1.85 | 8.493 | 28 |
| 82 | Hf 28 | 0.0200 −0.0000 −0.0000 | 1.82 | 9.781 | 24 |
| 83 | Hf 28 | −0.0000 0.0200 0.0000 | 0.84 | 8.449 | 28 |
| 84 | Hf 28 | −0.0000 −0.0046 0.0195 | 2.48 | 7.871 | 24 |
| 85 | Hf 29 | 0.0200 −0.0000 −0.0000 | 1.55 | 8.081 | 31 |
| 86 | Hf 29 | −0.0000 0.0200 0.0000 | 0.85 | 7.469 | 99 |
| 87 | Hf 29 | −0.0000 −0.0046 0.0195 | 1.43 | 8.120 | 28 |
| 88 | Hf 30 | 0.0200 −0.0000 −0.0000 | 1.38 | 8.498 | 27 |
| 89 | Hf 30 | −0.0000 0.0200 0.0000 | 1.13 | 9.464 | 29 |
| 90 | Hf 30 | −0.0000 −0.0046 0.0195 | 1.70 | 8.466 | 26 |
| 91 | Hf 31 | 0.0200 −0.0000 −0.0000 | 1.21 | 8.199 | 24 |
| 92 | Hf 31 | −0.0000 0.0200 0.0000 | 2.06 | 7.477 | 37 |
| 93 | Hf 31 | −0.0000 −0.0046 0.0195 | 1.78 | 8.197 | 27 |
| 94 | Hf 32 | 0.0200 −0.0000 −0.0000 | 1.29 | 7.007 | 24 |
| 95 | Hf 32 | −0.0000 0.0200 0.0000 | 4.08 | 13.817 | 65 |
| 96 | Hf 32 | −0.0000 −0.0046 0.0195 | 1.07 | 7.202 | 24 |
| 97 | Hf 33 | 0.0200 −0.0000 −0.0000 | 1.93 | 9.490 | 43 |
| 98 | Hf 33 | −0.0000 0.0200 0.0000 | 2.67 | 8.340 | 34 |
| 99 | Hf 33 | −0.0000 −0.0046 0.0195 | 0.71 | 7.751 | 26 |
| 100 | Hf 34 | 0.0200 −0.0000 −0.0000 | 1.39 | 6.959 | 26 |
| 101 | Hf 34 | −0.0000 0.0200 0.0000 | 1.35 | 13.888 | 24 |
| 102 | Hf 34 | −0.0000 −0.0046 0.0195 | 1.62 | 7.073 | 24 |
| 103 | Hf 35 | 0.0200 −0.0000 −0.0000 | 1.44 | 8.587 | 33 |
| 104 | Hf 35 | −0.0000 0.0200 0.0000 | 2.81 | 9.714 | 71 |
| 105 | Hf 35 | −0.0000 −0.0046 0.0195 | 1.86 | 8.544 | 27 |
| 106 | Hf 36 | 0.0200 −0.0000 −0.0000 | 2.30 | 9.929 | 24 |
| 107 | Hf 36 | −0.0000 0.0200 0.0000 | 0.76 | 8.507 | 28 |
| 108 | Hf 36 | −0.0000 −0.0046 0.0195 | 2.46 | 7.874 | 28 |
| 109 | Hf 37 | 0.0200 −0.0000 −0.0000 | 1.23 | 8.136 | 54 |
| 110 | Hf 37 | −0.0000 0.0200 0.0000 | 0.80 | 7.483 | 27 |
| 111 | Hf 37 | −0.0000 −0.0046 0.0195 | 1.53 | 8.108 | 45 |
| 112 | Hf 38 | 0.0200 −0.0000 −0.0000 | 1.53 | 8.494 | 29 |
| 113 | Hf 38 | −0.0000 0.0200 0.0000 | 0.93 | 9.485 | 24 |
| 114 | Hf 38 | −0.0000 −0.0046 0.0195 | 1.64 | 8.488 | 39 |
| 115 | Hf 39 | 0.0200 −0.0000 −0.0000 | 1.45 | 8.199 | 61 |
| 116 | Hf 39 | −0.0000 0.0200 0.0000 | 2.01 | 7.499 | 28 |
| 117 | Hf 39 | −0.0000 −0.0046 0.0195 | 1.95 | 8.226 | 32 |
| 118 | Hf 40 | 0.0200 −0.0000 −0.0000 | 1.41 | 7.004 | 30 |
| 119 | Hf 40 | −0.0000 0.0200 0.0000 | 4.39 | 13.849 | 42 |
| 120 | Hf 40 | −0.0000 −0.0046 0.0195 | 1.11 | 7.141 | 28 |
| 121 | Hf 41 | 0.0200 −0.0000 −0.0000 | 2.47 | 9.587 | 33 |
| 122 | Hf 41 | −0.0000 0.0200 0.0000 | 2.91 | 8.327 | 30 |
| 123 | Hf 41 | −0.0000 −0.0046 0.0195 | 0.85 | 7.844 | 30 |
| 124 | Hf 42 | 0.0200 −0.0000 −0.0000 | 1.31 | 6.963 | 34 |
| 125 | Hf 42 | −0.0000 0.0200 0.0000 | 1.40 | 13.851 | 27 |
| 126 | Hf 42 | −0.0000 −0.0046 0.0195 | 1.76 | 7.040 | 27 |
| 127 | Hf 43 | 0.0200 −0.0000 −0.0000 | 1.28 | 8.586 | 28 |
| 128 | Hf 43 | −0.0000 0.0200 0.0000 | 2.49 | 9.626 | 43 |
| 129 | Hf 43 | −0.0000 −0.0046 0.0195 | 1.76 | 8.528 | 33 |
| 130 | Hf 44 | 0.0200 −0.0000 −0.0000 | 1.81 | 9.657 | 30 |
| 131 | Hf 44 | −0.0000 0.0200 0.0000 | 0.74 | 8.440 | 30 |
| 132 | Hf 44 | −0.0000 −0.0046 0.0195 | 2.57 | 7.747 | 24 |
| 133 | Hf 45 | 0.0200 −0.0000 −0.0000 | 1.42 | 8.104 | 26 |
| 134 | Hf 45 | −0.0000 0.0200 0.0000 | 1.01 | 7.437 | 24 |
| 135 | Hf 45 | −0.0000 −0.0046 0.0195 | 1.28 | 8.164 | 39 |
| 136 | Hf 46 | 0.0200 −0.0000 −0.0000 | 1.42 | 8.498 | 24 |
| 137 | Hf 46 | −0.0000 0.0200 0.0000 | 1.11 | 9.492 | 26 |
| 138 | Hf 46 | −0.0000 −0.0046 0.0195 | 1.59 | 8.418 | 24 |
| 139 | Hf 47 | 0.0200 −0.0000 −0.0000 | 1.37 | 8.214 | 24 |
| 140 | Hf 47 | −0.0000 0.0200 0.0000 | 2.28 | 7.531 | 23 |
| 141 | Hf 47 | −0.0000 −0.0046 0.0195 | 1.62 | 8.187 | 24 |
| 142 | Hf 48 | 0.0200 −0.0000 −0.0000 | 1.23 | 7.017 | 26 |
| 143 | Hf 48 | −0.0000 0.0200 0.0000 | 4.20 | 13.787 | 74 |
| 144 | Hf 48 | −0.0000 −0.0046 0.0195 | 1.09 | 7.033 | 24 |
| 145 | Hf 49 | 0.0200 −0.0000 −0.0000 | 2.08 | 9.420 | 27 |
| 146 | Hf 49 | −0.0000 0.0200 0.0000 | 2.83 | 8.270 | 26 |
| 147 | Hf 49 | −0.0000 −0.0046 0.0195 | 0.71 | 7.778 | 24 |
| 148 | Hf 50 | 0.0200 −0.0000 −0.0000 | 1.49 | 6.976 | 29 |
| 149 | Hf 50 | −0.0000 0.0200 0.0000 | 1.30 | 13.892 | 24 |
| 150 | Hf 50 | −0.0000 −0.0046 0.0195 | 1.74 | 6.965 | 5 |
| 151 | Hf 51 | 0.0200 −0.0000 −0.0000 | 1.45 | 8.574 | 24 |
| 152 | Hf 51 | −0.0000 0.0200 0.0000 | 2.75 | 9.581 | 28 |
| 153 | Hf 51 | −0.0000 −0.0046 0.0195 | 1.87 | 8.528 | 28 |
| 154 | Hf 52 | 0.0200 −0.0000 −0.0000 | 2.36 | 9.861 | 26 |
| 155 | Hf 52 | −0.0000 0.0200 0.0000 | 0.69 | 8.502 | 27 |
| 156 | Hf 52 | −0.0000 −0.0046 0.0195 | 2.45 | 7.897 | 27 |
| 157 | Ga 1 | −0.0200 0.0000 0.0000 | 1.95 | 10.596 | 42 |
| 158 | Ga 1 | 0.0000 −0.0200 −0.0000 | 1.70 | 8.877 | 30 |
| 159 | Ga 1 | 0.0000 0.0046 −0.0195 | 2.80 | 13.716 | 26 |
| 160 | Ga 2 | −0.0200 0.0000 0.0000 | 2.04 | 10.610 | 24 |
| 161 | Ga 2 | 0.0000 −0.0200 −0.0000 | 1.75 | 8.805 | 40 |
| 162 | Ga 2 | 0.0000 0.0046 −0.0195 | 2.85 | 13.471 | 26 |
| 163 | Ga 3 | −0.0200 0.0000 0.0000 | 2.06 | 10.596 | 40 |
| 164 | Ga 3 | 0.0000 −0.0200 −0.0000 | 1.71 | 8.873 | 25 |
| 165 | Ga 3 | 0.0000 0.0046 −0.0195 | 2.70 | 13.716 | 27 |
| 166 | Ga 4 | −0.0200 0.0000 0.0000 | 1.94 | 10.617 | 40 |
| 167 | Ga 4 | 0.0000 −0.0200 −0.0000 | 1.76 | 8.867 | 24 |
| 168 | Ga 4 | 0.0000 0.0046 −0.0195 | 2.85 | 13.474 | 24 |
| 169 | Mo 5 | −0.0200 0.0000 0.0000 | 2.31 | 11.984 | 46 |
| 170 | Mo 5 | 0.0000 −0.0200 −0.0000 | 2.37 | 11.740 | 25 |
| 171 | Mo 5 | 0.0000 0.0046 −0.0195 | 2.07 | 12.136 | 33 |
| 172 | Mo 6 | −0.0200 0.0000 0.0000 | 2.40 | 11.629 | 34 |
| 173 | Mo 6 | 0.0000 −0.0200 −0.0000 | 2.34 | 12.154 | 25 |
| 174 | Mo 6 | 0.0000 0.0046 −0.0195 | 2.42 | 11.825 | 42 |
| 175 | Mo 7 | −0.0200 0.0000 0.0000 | 2.31 | 12.033 | 24 |
| 176 | Mo 7 | 0.0000 −0.0200 −0.0000 | 2.33 | 11.819 | 38 |
| 177 | Mo 7 | 0.0000 0.0046 −0.0195 | 2.80 | 12.094 | 41 |
| 178 | Mo 8 | −0.0200 0.0000 0.0000 | 1.53 | 9.381 | 24 |
| 179 | Mo 8 | 0.0000 −0.0200 −0.0000 | 1.34 | 5.229 | 24 |
| 180 | Mo 8 | 0.0000 0.0046 −0.0195 | 2.46 | 11.314 | 28 |
| 181 | Mo 9 | −0.0200 0.0000 0.0000 | 2.36 | 11.945 | 24 |
| 182 | Mo 9 | 0.0000 −0.0200 −0.0000 | 2.42 | 11.813 | 24 |
| 183 | Mo 9 | 0.0000 0.0046 −0.0195 | 2.04 | 12.061 | 24 |
| 184 | Mo 10 | −0.0200 0.0000 0.0000 | 2.41 | 11.676 | 24 |
| 185 | Mo 10 | 0.0000 −0.0200 −0.0000 | 2.49 | 12.145 | 24 |
| 186 | Mo 10 | 0.0000 0.0046 −0.0195 | 2.25 | 11.853 | 27 |
| 187 | Mo 11 | −0.0200 0.0000 0.0000 | 2.29 | 11.992 | 26 |
| 188 | Mo 11 | 0.0000 −0.0200 −0.0000 | 2.27 | 11.875 | 24 |
| 189 | Mo 11 | 0.0000 0.0046 −0.0195 | 2.83 | 12.028 | 43 |
| 190 | Mo 12 | −0.0200 0.0000 0.0000 | 1.40 | 9.371 | 35 |
| 191 | Mo 12 | 0.0000 −0.0200 −0.0000 | 1.25 | 5.260 | 5 |
| 192 | Mo 12 | 0.0000 0.0046 −0.0195 | 2.48 | 11.397 | 33 |
| 193 | Mo 13 | −0.0200 0.0000 0.0000 | 2.27 | 12.034 | 22 |
| 194 | Mo 13 | 0.0000 −0.0200 −0.0000 | 2.40 | 11.814 | 29 |
| 195 | Mo 13 | 0.0000 0.0046 −0.0195 | 2.06 | 12.053 | 30 |
| 196 | Mo 14 | −0.0200 0.0000 0.0000 | 2.40 | 11.734 | 24 |
| 197 | Mo 14 | 0.0000 −0.0200 −0.0000 | 2.43 | 12.099 | 54 |
| 198 | Mo 14 | 0.0000 0.0046 −0.0195 | 2.42 | 11.837 | 26 |
| 199 | Mo 15 | −0.0200 0.0000 0.0000 | 2.29 | 12.034 | 24 |
| 200 | Mo 15 | 0.0000 −0.0200 −0.0000 | 2.34 | 11.801 | 27 |
| 201 | Mo 15 | 0.0000 0.0046 −0.0195 | 2.80 | 12.098 | 32 |
| 202 | Mo 16 | −0.0200 0.0000 0.0000 | 1.40 | 9.373 | 26 |
| 203 | Mo 16 | 0.0000 −0.0200 −0.0000 | 1.45 | 5.226 | 85 |
| 204 | Mo 16 | 0.0000 0.0046 −0.0195 | 2.21 | 11.245 | 27 |
| 205 | Mo 17 | −0.0200 0.0000 0.0000 | 2.33 | 12.017 | 27 |
| 206 | Mo 17 | 0.0000 −0.0200 −0.0000 | 2.25 | 11.797 | 24 |
| 207 | Mo 17 | 0.0000 0.0046 −0.0195 | 2.08 | 12.073 | 28 |
| 208 | Mo 18 | −0.0200 0.0000 0.0000 | 2.30 | 11.672 | 26 |
| 209 | Mo 18 | 0.0000 −0.0200 −0.0000 | 2.42 | 12.096 | 24 |
| 210 | Mo 18 | 0.0000 0.0046 −0.0195 | 2.25 | 11.782 | 57 |
| 211 | Mo 19 | −0.0200 0.0000 0.0000 | 2.30 | 12.065 | 49 |
| 212 | Mo 19 | 0.0000 −0.0200 −0.0000 | 2.14 | 11.793 | 25 |
| 213 | Mo 19 | 0.0000 0.0046 −0.0195 | 2.81 | 12.182 | 27 |
| 214 | Mo 20 | −0.0200 0.0000 0.0000 | 1.40 | 9.397 | 27 |
| 215 | Mo 20 | 0.0000 −0.0200 −0.0000 | 1.00 | 5.236 | 24 |
| 216 | Mo 20 | 0.0000 0.0046 −0.0195 | 2.70 | 11.312 | 24 |
| 217 | Hf 21 | −0.0200 0.0000 0.0000 | 1.96 | 8.332 | 40 |
| 218 | Hf 21 | 0.0000 −0.0200 −0.0000 | 2.18 | 7.462 | 24 |
| 219 | Hf 21 | 0.0000 0.0046 −0.0195 | 1.72 | 8.135 | 29 |
| 220 | Hf 22 | −0.0200 0.0000 0.0000 | 1.98 | 8.447 | 38 |
| 221 | Hf 22 | 0.0000 −0.0200 −0.0000 | 2.76 | 9.427 | 24 |
| 222 | Hf 22 | 0.0000 0.0046 −0.0195 | 1.84 | 8.538 | 36 |
| 223 | Hf 23 | −0.0200 0.0000 0.0000 | 1.81 | 8.277 | 26 |
| 224 | Hf 23 | 0.0000 −0.0200 −0.0000 | 0.99 | 7.464 | 31 |
| 225 | Hf 23 | 0.0000 0.0046 −0.0195 | 1.40 | 8.202 | 29 |
| 226 | Hf 24 | −0.0200 0.0000 0.0000 | 1.43 | 7.047 | 24 |
| 227 | Hf 24 | 0.0000 −0.0200 −0.0000 | 1.44 | 13.770 | 29 |
| 228 | Hf 24 | 0.0000 0.0046 −0.0195 | 1.74 | 7.069 | 27 |
| 229 | Hf 25 | −0.0200 0.0000 0.0000 | 1.37 | 9.375 | 41 |
| 230 | Hf 25 | 0.0000 −0.0200 −0.0000 | 0.52 | 8.460 | 59 |
| 231 | Hf 25 | 0.0000 0.0046 −0.0195 | 2.33 | 7.776 | 26 |
| 232 | Hf 26 | −0.0200 0.0000 0.0000 | 1.45 | 6.995 | 26 |
| 233 | Hf 26 | 0.0000 −0.0200 −0.0000 | 4.06 | 13.895 | 23 |
| 234 | Hf 26 | 0.0000 0.0046 −0.0195 | 1.08 | 7.084 | 28 |
| 235 | Hf 27 | −0.0200 0.0000 0.0000 | 2.09 | 8.544 | 38 |
| 236 | Hf 27 | 0.0000 −0.0200 −0.0000 | 1.25 | 9.633 | 25 |
| 237 | Hf 27 | 0.0000 0.0046 −0.0195 | 1.54 | 8.555 | 50 |
| 238 | Hf 28 | −0.0200 0.0000 0.0000 | 2.00 | 9.575 | 36 |
| 239 | Hf 28 | 0.0000 −0.0200 −0.0000 | 2.54 | 8.345 | 23 |
| 240 | Hf 28 | 0.0000 0.0046 −0.0195 | 0.69 | 7.904 | 24 |
| 241 | Hf 29 | −0.0200 0.0000 0.0000 | 1.74 | 8.236 | 24 |
| 242 | Hf 29 | 0.0000 −0.0200 −0.0000 | 2.17 | 7.477 | 24 |
| 243 | Hf 29 | 0.0000 0.0046 −0.0195 | 1.85 | 8.145 | 28 |
| 244 | Hf 30 | −0.0200 0.0000 0.0000 | 2.07 | 8.465 | 32 |
| 245 | Hf 30 | 0.0000 −0.0200 −0.0000 | 2.68 | 9.385 | 27 |
| 246 | Hf 30 | 0.0000 0.0046 −0.0195 | 1.72 | 8.521 | 32 |
| 247 | Hf 31 | −0.0200 0.0000 0.0000 | 2.13 | 8.357 | 41 |
| 248 | Hf 31 | 0.0000 −0.0200 −0.0000 | 0.95 | 7.477 | 29 |
| 249 | Hf 31 | 0.0000 0.0046 −0.0195 | 1.49 | 8.190 | 26 |
| 250 | Hf 32 | −0.0200 0.0000 0.0000 | 1.53 | 7.023 | 24 |
| 251 | Hf 32 | 0.0000 −0.0200 −0.0000 | 1.46 | 13.762 | 24 |
| 252 | Hf 32 | 0.0000 0.0046 −0.0195 | 1.78 | 7.062 | 39 |
| 253 | Hf 33 | −0.0200 0.0000 0.0000 | 1.83 | 9.219 | 26 |
| 254 | Hf 33 | 0.0000 −0.0200 −0.0000 | 0.66 | 8.357 | 44 |
| 255 | Hf 33 | 0.0000 0.0046 −0.0195 | 2.39 | 7.669 | 48 |
| 256 | Hf 34 | −0.0200 0.0000 0.0000 | 1.42 | 7.006 | 28 |
| 257 | Hf 34 | 0.0000 −0.0200 −0.0000 | 4.24 | 13.961 | 25 |
| 258 | Hf 34 | 0.0000 0.0046 −0.0195 | 1.19 | 6.996 | 46 |
| 259 | Hf 35 | −0.0200 0.0000 0.0000 | 1.97 | 8.537 | 26 |
| 260 | Hf 35 | 0.0000 −0.0200 −0.0000 | 1.08 | 9.640 | 33 |
| 261 | Hf 35 | 0.0000 0.0046 −0.0195 | 1.59 | 8.510 | 24 |
| 262 | Hf 36 | −0.0200 0.0000 0.0000 | 1.65 | 9.806 | 27 |
| 263 | Hf 36 | 0.0000 −0.0200 −0.0000 | 2.63 | 8.389 | 29 |
| 264 | Hf 36 | 0.0000 0.0046 −0.0195 | 0.69 | 7.974 | 27 |
| 265 | Hf 37 | −0.0200 0.0000 0.0000 | 2.09 | 8.257 | 28 |
| 266 | Hf 37 | 0.0000 −0.0200 −0.0000 | 2.19 | 7.494 | 28 |
| 267 | Hf 37 | 0.0000 0.0046 −0.0195 | 1.75 | 8.280 | 38 |
| 268 | Hf 38 | −0.0200 0.0000 0.0000 | 1.92 | 8.462 | 24 |
| 269 | Hf 38 | 0.0000 −0.0200 −0.0000 | 2.91 | 9.486 | 55 |
| 270 | Hf 38 | 0.0000 0.0046 −0.0195 | 1.77 | 8.476 | 28 |
| 271 | Hf 39 | −0.0200 0.0000 0.0000 | 1.79 | 8.269 | 24 |
| 272 | Hf 39 | 0.0000 −0.0200 −0.0000 | 0.98 | 7.453 | 24 |
| 273 | Hf 39 | 0.0000 0.0046 −0.0195 | 1.36 | 8.215 | 30 |
| 274 | Hf 40 | −0.0200 0.0000 0.0000 | 1.40 | 7.028 | 26 |
| 275 | Hf 40 | 0.0000 −0.0200 −0.0000 | 1.18 | 13.785 | 24 |
| 276 | Hf 40 | 0.0000 0.0046 −0.0195 | 1.74 | 7.058 | 24 |
| 277 | Hf 41 | −0.0200 0.0000 0.0000 | 1.35 | 9.510 | 27 |
| 278 | Hf 41 | 0.0000 −0.0200 −0.0000 | 0.44 | 8.417 | 36 |
| 279 | Hf 41 | 0.0000 0.0046 −0.0195 | 2.22 | 7.567 | 25 |
| 280 | Hf 42 | −0.0200 0.0000 0.0000 | 1.50 | 7.009 | 27 |
| 281 | Hf 42 | 0.0000 −0.0200 −0.0000 | 4.19 | 13.888 | 59 |
| 282 | Hf 42 | 0.0000 0.0046 −0.0195 | 1.08 | 6.994 | 24 |
| 283 | Hf 43 | −0.0200 0.0000 0.0000 | 2.18 | 8.565 | 27 |
| 284 | Hf 43 | 0.0000 −0.0200 −0.0000 | 1.30 | 9.609 | 27 |
| 285 | Hf 43 | 0.0000 0.0046 −0.0195 | 1.65 | 8.528 | 24 |
| 286 | Hf 44 | −0.0200 0.0000 0.0000 | 2.05 | 9.388 | 38 |
| 287 | Hf 44 | 0.0000 −0.0200 −0.0000 | 2.64 | 8.343 | 26 |
| 288 | Hf 44 | 0.0000 0.0046 −0.0195 | 0.57 | 7.985 | 95 |
| 289 | Hf 45 | −0.0200 0.0000 0.0000 | 1.89 | 8.199 | 25 |
| 290 | Hf 45 | 0.0000 −0.0200 −0.0000 | 2.00 | 7.482 | 29 |
| 291 | Hf 45 | 0.0000 0.0046 −0.0195 | 2.00 | 8.138 | 27 |
| 292 | Hf 46 | −0.0200 0.0000 0.0000 | 2.02 | 8.434 | 24 |
| 293 | Hf 46 | 0.0000 −0.0200 −0.0000 | 2.70 | 9.348 | 24 |
| 294 | Hf 46 | 0.0000 0.0046 −0.0195 | 1.82 | 8.477 | 49 |
| 295 | Hf 47 | −0.0200 0.0000 0.0000 | 1.99 | 8.332 | 24 |
| 296 | Hf 47 | 0.0000 −0.0200 −0.0000 | 0.68 | 7.349 | 24 |
| 297 | Hf 47 | 0.0000 0.0046 −0.0195 | 1.68 | 8.186 | 33 |
| 298 | Hf 48 | −0.0200 0.0000 0.0000 | 1.61 | 7.045 | 24 |
| 299 | Hf 48 | 0.0000 −0.0200 −0.0000 | 1.36 | 13.805 | 25 |
| 300 | Hf 48 | 0.0000 0.0046 −0.0195 | 1.76 | 7.125 | 31 |
| 301 | Hf 49 | −0.0200 0.0000 0.0000 | 1.68 | 9.343 | 24 |
| 302 | Hf 49 | 0.0000 −0.0200 −0.0000 | 0.51 | 8.441 | 23 |
| 303 | Hf 49 | 0.0000 0.0046 −0.0195 | 2.39 | 7.681 | 28 |
| 304 | Hf 50 | −0.0200 0.0000 0.0000 | 1.29 | 7.002 | 27 |
| 305 | Hf 50 | 0.0000 −0.0200 −0.0000 | 4.30 | 13.939 | 35 |
| 306 | Hf 50 | 0.0000 0.0046 −0.0195 | 1.09 | 7.059 | 27 |
| 307 | Hf 51 | −0.0200 0.0000 0.0000 | 2.01 | 8.538 | 32 |
| 308 | Hf 51 | 0.0000 −0.0200 −0.0000 | 1.15 | 9.683 | 24 |
| 309 | Hf 51 | 0.0000 0.0046 −0.0195 | 1.55 | 8.529 | 29 |
| 310 | Hf 52 | −0.0200 0.0000 0.0000 | 1.59 | 9.749 | 27 |
| 311 | Hf 52 | 0.0000 −0.0200 −0.0000 | 2.71 | 8.380 | 29 |
| 312 | Hf 52 | 0.0000 0.0046 −0.0195 | 0.74 | 8.011 | 27 |

## The run that the report quotes

```
DAV:  19    -0.199749315398E+04    0.17363E-04   -0.33312E-04 16856   0.477E-02    0.930E-01
DAV:  20    -0.199749296586E+04    0.18812E-03   -0.37480E-04 17408   0.664E-02    0.650E-01
DAV:  21    -0.199749292580E+04    0.40062E-04   -0.32464E-04 17472   0.537E-02    0.488E-01
DAV:  22    -0.199749292095E+04    0.48468E-05   -0.12950E-04 16472   0.278E-02    0.461E-01
DAV:  23    -0.199749291686E+04    0.40953E-05   -0.36663E-05 14240   0.160E-02    0.412E-01
DAV:  24    -0.199749292328E+04   -0.64257E-05   -0.32573E-05 13928   0.142E-02    0.375E-01
DAV:  25    -0.199749292389E+04   -0.61357E-06   -0.11074E-05 12016   0.119E-02
   1 F= -.19974929E+04 E0= -.19973868E+04  d E =-.212181E+00
```

```
  FREE ENERGIE OF THE ION-ELECTRON SYSTEM (eV)
  ---------------------------------------------------
  free  energy   TOTEN  =     -1997.49292389 eV

  energy  without entropy=    -1997.28074264  energy(sigma->0) =    -1997.38683326
 POSITION                                       TOTAL-FORCE (eV/Angst)
 -----------------------------------------------------------------------------------
      1.03577      4.04556      5.17365        -0.005398     -0.006247      0.000863
      5.62010      3.43832      7.75677         0.003472     -0.001022      0.002057
      1.03335      2.82735     10.34661        -0.000060     -0.003488     -0.008194
      5.62343      4.65557      2.58394        -0.004132      0.000544      0.002148
      0.77405     10.22975      1.28991        -0.004584      0.003544     -0.008023
      3.08376      9.31895      5.17773         0.002741     -0.001786      0.000824
      0.77238      9.62340      3.89168         0.008507     -0.018259     -0.000008
      1.17533      4.65945      2.58874        -0.021284      0.016245      0.010978
      5.35782      9.62077      3.87671        -0.016859     -0.014651     -0.026488
      7.66825      8.70640      7.76327         0.003866     -0.025363      0.014690
      5.35648      9.01472      6.47829        -0.029410     -0.025153      0.016659
      5.75999      4.06119      5.17489        -0.026093      0.014377      0.012746
      0.77101      9.01186      6.46266         0.014028     -0.016383     -0.007255
      3.08122      8.10070     10.35044         0.003508      0.000069      0.003578
      0.76977      8.40514      9.06437        -0.003709      0.001900      0.014123
      1.17317      3.43972      7.76204        -0.029944      0.012608     -0.000554
      5.35561      8.40429      9.04939        -0.004175     -0.005334     -0.007885
      7.67101      9.92450      2.59062         0.003237     -0.011448     -0.023180
      5.35912     10.23390      1.30588        -0.005087     -0.009094      0.009131
      5.75773      2.84687     10.34762        -0.029914     -0.004293      0.024736
      0.02203      1.99692      3.22312         0.013908      0.015207      0.014378
      1.57168      1.34148      5.78502         0.011764      0.031562      0.014340
      0.00699      7.31230      1.94442         0.007167     -0.015887     -0.015243
      3.04376      8.48062      2.24786         0.001704     -0.059336      0.001694
      3.39429      3.55606      3.73687        -0.026644     -0.049280      0.031012
      3.05967      0.82995      2.92469         0.002623      0.064661     -0.004379
      1.55727      6.75677      4.56236         0.019016     -0.033147     -0.017678
      3.39262      4.53548      6.60369         0.000716      0.032492     -0.041070
      4.60843      1.38889      5.81022         0.011085      0.017385      0.012620
      6.15568      0.73437      8.37418         0.017120      0.028922      0.006769
      4.58891      6.70388      4.53157         0.022624     -0.022094     -0.009984
      7.62741      7.86590      4.83343         0.005818     -0.136512     -0.017772
      7.97159      2.94250      6.31462        -0.016266     -0.104760      0.008175
      7.64399      0.19464      5.50953         0.014640      0.346336      0.047295
      6.14210      6.14954      7.15002         0.013649     -0.039297     -0.016996
      7.98431      3.92292      9.18142        -0.019300      0.036801     -0.040307
      0.01880      0.77862      8.39589         0.017437      0.023569      0.007928
      1.57485      2.55918      0.61287         0.008109      0.043262      0.014320
      0.00447      6.09412      7.11731         0.006425     -0.018588     -0.014259
      3.04152      7.26404      7.42061         0.001274     -0.071464     -0.004387
      3.39223      2.33836      8.91013        -0.026217     -0.048890      0.029721
      3.05639     -0.38784      8.09739         0.004449      0.070746     -0.000874
      1.55456      5.53811      9.73396         0.020106     -0.028600     -0.010502
      3.39603      5.75263      1.43124         0.004822      0.037474     -0.045275
      4.61043      2.60895      0.63692         0.011570      0.017429      0.018667
      6.15869      1.95154      3.20026         0.017909      0.025791      0.021527
      4.58724      5.48855      9.70371         0.015424     -0.034114     -0.001749
      7.62422      6.64846     10.00619         0.009463     -0.062904     -0.000742
      7.97500      4.16214      1.14183        -0.011340     -0.048382      0.036395
      7.64803      1.43334      0.33772        -0.006051      0.075887      0.001546
      6.14474      7.36779      1.97841         0.010807     -0.038353     -0.021468
      7.98647      5.13998      4.00933        -0.022519      0.037319     -0.034646
 -----------------------------------------------------------------------------------
    total drift:                                0.012346     -0.009066      0.017822
```

## Frequencies at the wave vectors that the supercell holds, in THz
